# Phonons of S9 in DFT: K3CrB2O6

Calculated with VASP (r²SCAN+rVV10) and phonopy.

## The displacements

| Run | Atom | Displacement (Å) | Energy above the undisplaced cell (meV) | Restoring force over displacement (eV/Å²) | Electronic steps |
| --- | --- | --- | --- | --- | --- |
| 1 | B 1 | −0.0128 −0.0154 0.0000 | 9.32 | 42.011 | 23 |
| 2 | B 1 | −0.0128 0.0154 0.0000 | 12.16 | 54.852 | 23 |
| 3 | B 1 | 0.0000 0.0000 −0.0200 | 5.85 | 23.490 | 23 |
| 4 | B 3 | −0.0128 −0.0154 0.0000 | 6.32 | 26.715 | 23 |
| 5 | B 3 | −0.0128 0.0154 0.0000 | 11.92 | 55.049 | 23 |
| 6 | B 3 | 0.0000 0.0000 −0.0200 | 8.80 | 38.330 | 23 |
| 7 | O 17 | −0.0128 −0.0154 0.0000 | 5.46 | 23.181 | 23 |
| 8 | O 17 | −0.0128 0.0154 0.0000 | 5.08 | 19.573 | 23 |
| 9 | O 17 | 0.0000 0.0000 −0.0200 | 2.83 | 8.469 | 22 |
| 10 | O 19 | −0.0128 −0.0154 0.0000 | 4.51 | 16.133 | 23 |
| 11 | O 19 | −0.0128 0.0154 0.0000 | 5.13 | 20.324 | 23 |
| 12 | O 19 | 0.0000 0.0000 −0.0200 | 5.31 | 21.348 | 23 |
| 13 | O 33 | −0.0128 −0.0154 0.0000 | 7.45 | 31.271 | 22 |
| 14 | O 33 | −0.0128 0.0154 0.0000 | 4.31 | 15.053 | 23 |
| 15 | O 33 | 0.0000 0.0000 −0.0200 | 2.75 | 8.216 | 22 |
| 16 | O 35 | −0.0128 −0.0154 0.0000 | 3.56 | 11.729 | 22 |
| 17 | O 35 | −0.0128 0.0154 0.0000 | 8.34 | 36.235 | 23 |
| 18 | O 35 | 0.0000 0.0000 −0.0200 | 3.71 | 12.224 | 23 |
| 19 | O 49 | −0.0128 −0.0154 0.0000 | 4.42 | 15.531 | 23 |
| 20 | O 49 | −0.0128 0.0154 0.0000 | 8.50 | 39.081 | 22 |
| 21 | O 49 | 0.0000 0.0000 −0.0200 | 2.47 | 7.110 | 22 |
| 22 | O 51 | −0.0128 −0.0154 0.0000 | 3.15 | 10.175 | 22 |
| 23 | O 51 | −0.0128 0.0154 0.0000 | 5.61 | 21.858 | 22 |
| 24 | O 51 | 0.0000 0.0000 −0.0200 | 6.57 | 27.193 | 23 |
| 25 | K 65 | −0.0128 −0.0154 0.0000 | 1.60 | 2.996 | 23 |
| 26 | K 65 | −0.0128 0.0154 0.0000 | 1.77 | 3.296 | 23 |
| 27 | K 65 | 0.0000 0.0000 −0.0200 | 1.60 | 2.686 | 23 |
| 28 | K 67 | −0.0128 −0.0154 0.0000 | 2.00 | 4.040 | 23 |
| 29 | K 67 | −0.0128 0.0154 0.0000 | 1.62 | 2.566 | 23 |
| 30 | K 67 | 0.0000 0.0000 −0.0200 | 1.97 | 4.410 | 22 |
| 31 | K 81 | −0.0128 −0.0154 0.0000 | 1.64 | 2.805 | 23 |
| 32 | K 81 | −0.0128 0.0154 0.0000 | 1.64 | 2.202 | 23 |
| 33 | K 81 | 0.0000 0.0000 −0.0200 | 1.53 | 2.020 | 23 |
| 34 | Cr 89 | −0.0128 −0.0154 0.0000 | 6.90 | 28.020 | 23 |
| 35 | Cr 89 | −0.0128 0.0154 0.0000 | 4.89 | 19.893 | 23 |
| 36 | Cr 89 | 0.0000 0.0000 −0.0200 | 6.07 | 24.869 | 23 |
| 37 | B 1 | 0.0128 0.0154 0.0000 | 9.04 | 38.908 | 23 |
| 38 | B 1 | 0.0128 −0.0154 0.0000 | 11.40 | 52.099 | 23 |
| 39 | B 1 | 0.0000 0.0000 0.0200 | 5.77 | 23.678 | 22 |
| 40 | B 3 | 0.0128 0.0154 0.0000 | 6.39 | 25.893 | 23 |
| 41 | B 3 | 0.0128 −0.0154 0.0000 | 11.65 | 51.969 | 23 |
| 42 | B 3 | 0.0000 0.0000 0.0200 | 8.64 | 37.914 | 23 |
| 43 | O 17 | 0.0128 0.0154 0.0000 | 5.80 | 22.205 | 23 |
| 44 | O 17 | 0.0128 −0.0154 0.0000 | 4.75 | 18.647 | 23 |
| 45 | O 17 | 0.0000 0.0000 0.0200 | 2.77 | 8.590 | 23 |
| 46 | O 19 | 0.0128 0.0154 0.0000 | 4.18 | 16.376 | 23 |
| 47 | O 19 | 0.0128 −0.0154 0.0000 | 5.10 | 19.923 | 23 |
| 48 | O 19 | 0.0000 0.0000 0.0200 | 5.27 | 20.550 | 23 |
| 49 | O 33 | 0.0128 0.0154 0.0000 | 7.92 | 34.645 | 23 |
| 50 | O 33 | 0.0128 −0.0154 0.0000 | 3.97 | 15.423 | 23 |
| 51 | O 33 | 0.0000 0.0000 0.0200 | 2.74 | 8.279 | 23 |
| 52 | O 35 | 0.0128 0.0154 0.0000 | 3.35 | 11.885 | 23 |
| 53 | O 35 | 0.0128 −0.0154 0.0000 | 9.12 | 40.233 | 22 |
| 54 | O 35 | 0.0000 0.0000 0.0200 | 3.49 | 12.819 | 23 |
| 55 | O 49 | 0.0128 0.0154 0.0000 | 3.99 | 15.576 | 23 |
| 56 | O 49 | 0.0128 −0.0154 0.0000 | 10.08 | 42.899 | 23 |
| 57 | O 49 | 0.0000 0.0000 0.0200 | 2.46 | 6.636 | 23 |
| 58 | O 51 | 0.0128 0.0154 0.0000 | 3.17 | 10.510 | 23 |
| 59 | O 51 | 0.0128 −0.0154 0.0000 | 5.30 | 21.744 | 23 |
| 60 | O 51 | 0.0000 0.0000 0.0200 | 6.80 | 28.616 | 22 |
| 61 | K 65 | 0.0128 0.0154 0.0000 | 1.76 | 2.873 | 23 |
| 62 | K 65 | 0.0128 −0.0154 0.0000 | 1.73 | 3.269 | 23 |
| 63 | K 65 | 0.0000 0.0000 0.0200 | 1.62 | 2.580 | 22 |
| 64 | K 67 | 0.0128 0.0154 0.0000 | 1.81 | 4.129 | 23 |
| 65 | K 67 | 0.0128 −0.0154 0.0000 | 1.61 | 2.655 | 23 |
| 66 | K 67 | 0.0000 0.0000 0.0200 | 1.98 | 4.510 | 23 |
| 67 | K 81 | 0.0128 0.0154 0.0000 | 1.66 | 2.776 | 23 |
| 68 | K 81 | 0.0128 −0.0154 0.0000 | 1.44 | 2.286 | 23 |
| 69 | K 81 | 0.0000 0.0000 0.0200 | 1.46 | 2.040 | 23 |
| 70 | Cr 89 | 0.0128 0.0154 0.0000 | 6.55 | 28.062 | 23 |
| 71 | Cr 89 | 0.0128 −0.0154 0.0000 | 5.15 | 19.410 | 23 |
| 72 | Cr 89 | 0.0000 0.0000 0.0200 | 5.88 | 23.931 | 23 |

## The run that the report quotes

```
DAV:  17    -0.949360198379E+03   -0.49972E-03   -0.10476E-03  3440   0.154E-01    0.109E-01
DAV:  18    -0.949360436798E+03   -0.23842E-03   -0.26385E-04  3352   0.649E-02    0.519E-02
DAV:  19    -0.949360540689E+03   -0.10389E-03   -0.13701E-04  3088   0.490E-02    0.233E-02
DAV:  20    -0.949360562146E+03   -0.21457E-04   -0.28924E-05  2232   0.267E-02    0.116E-02
DAV:  21    -0.949360555089E+03    0.70567E-05   -0.47286E-06  1512   0.219E-02    0.605E-03
DAV:  22    -0.949360551095E+03    0.39947E-05   -0.10218E-05  1720   0.159E-02    0.305E-03
DAV:  23    -0.949360550586E+03    0.50887E-06   -0.28598E-06  1464   0.158E-02
   1 F= -.94936055E+03 E0= -.94936055E+03  d E =-.639075E-19  mag=    24.0003
```

```
  FREE ENERGIE OF THE ION-ELECTRON SYSTEM (eV)
  ---------------------------------------------------
  free  energy   TOTEN  =      -949.36055059 eV

  energy  without entropy=     -949.36055059  energy(sigma->0) =     -949.36055059
 POSITION                                       TOTAL-FORCE (eV/Angst)
 -----------------------------------------------------------------------------------
     -4.86133     -2.76593     -2.07718         0.566820     -0.967801      0.259864
     -4.84857      4.77021     -2.07718         0.001843     -0.006211      0.001477
     -6.86617      6.33430     -8.38869        -0.006165     -0.000499      0.002021
     -6.86617     -1.21725     -8.38869        -0.005381     -0.000382      0.000975
     -4.53784     -4.77021     -9.41110        -0.004803      0.007579      0.001599
     -4.53784      2.78133     -9.41110        -0.004954      0.007990      0.001917
     -8.77783      1.21725     -1.05478        -0.005577      0.015279     -0.001817
     -2.52023      1.21725     -1.05478         0.014262     -0.000670      0.008732
     -3.73737     -2.55852     -6.27914        -0.005241     -0.000753     -0.004916
     -9.99497     -2.55852     -6.27914        -0.008183     -0.000149     -0.004580
     -1.71976     -0.99444    -12.59064         0.005746      0.007116     -0.002928
     -7.97737     -0.99444    -12.59064         0.003278      0.009066     -0.001963
     -5.64903     -4.99302    -13.61305         0.012715      0.002036     -0.009986
     -5.64903      2.55852    -13.61305         0.004687      0.001767     -0.000583
     -7.66664      0.99444     -5.25673        -0.009645     -0.001918     -0.002270
     -1.40904      0.99444     -5.25673        -0.003184     -0.007266     -0.001941
     -3.52804     -2.99546     -1.60809        -0.222949      0.086888     -0.041670
     -9.78564     -2.99546     -1.60809        -0.001061     -0.010726      0.002848
     -7.02915      5.33181     -7.42119         0.006134      0.006389     -0.001112
     -7.02915     -2.21974     -7.42119         0.006325      0.005957      0.000618
     -5.85836     -4.55609     -8.94201         0.004066      0.010951      0.002671
     -5.85836      2.99546     -8.94201         0.004247      0.010708      0.002364
     -8.61486      2.21974     -0.08727         0.003901     -0.017183      0.002411
     -2.35726      2.21974     -0.08727        -0.010619     -0.005378     -0.003935
     -3.90034     -1.55603     -7.24664         0.006340     -0.005573      0.002165
    -10.15795     -1.55603     -7.24664         0.008477     -0.005783      0.002822
     -6.65684      6.77123    -13.05974        -0.004712      0.010562     -0.001334
     -6.65684     -0.78032    -13.05974        -0.002011      0.008404     -0.004480
     -5.48606     -5.99551    -14.58056        -0.017170     -0.002547      0.010102
     -5.48606      1.55603    -14.58056        -0.005070      0.003194     -0.001798
     -8.98716      0.78032     -5.72582         0.007764     -0.013344     -0.002712
     -2.72956      0.78032     -5.72582         0.001623     -0.011108     -0.000822
     -5.56699     -3.98803     -2.02290        -0.018275      0.156936     -0.001788
     -5.56699      3.56351     -2.02290         0.009617     -0.009949      0.000687
     -1.32971     -0.07488     -8.19896        -0.000899      0.009106      0.007269
     -7.58731     -0.07488     -8.19896        -0.000802      0.008707      0.008056
     -0.69061     -0.21226     -5.31102        -0.008224     -0.007537     -0.000285
     -6.94822     -0.21226     -5.31102        -0.001095     -0.012581      0.006100
     -4.92789     -3.85065    -13.80278        -0.006499      0.008962      0.003882
     -4.92789      3.70089    -13.80278         0.001383      0.006892     -0.007989
     -4.45851     -3.70089     -6.46886        -0.002130     -0.007466     -0.006267
     -4.45851      3.85065     -6.46886         0.000185     -0.008608     -0.005893
     -8.69579      0.21226    -12.64493         0.008588      0.005654     -0.000855
     -2.43819      0.21226    -12.64493         0.004222      0.006539     -0.000436
     -8.05669      0.07488     -0.86505         0.011090     -0.020431      0.005305
     -1.79909      0.07488     -0.86505        -0.003713     -0.005694      0.004141
     -3.81941     -3.56351     -9.35681        -0.007359      0.007886      0.001211
     -3.81941      3.98803     -9.35681        -0.007187      0.007612      0.000620
     -5.34805     -1.61371     -2.45318        -0.310201      0.641207     -0.172741
     -5.34805      5.93783     -2.45318        -0.010562      0.023111     -0.001027
     -5.94484     -1.47023     -9.35900         0.006577     -0.003647     -0.001669
     -5.94484      6.08132     -9.35900         0.007305     -0.003955     -0.002267
    -10.29596      1.61371     -9.78709         0.012962     -0.025592     -0.001057
     -4.03836      1.61371     -9.78709         0.012919     -0.025632     -0.001407
     -9.69916      1.47023     -2.02508         0.001247     -0.009133     -0.001906
     -3.44156      1.47023     -2.02508        -0.013187     -0.000741     -0.005499
     -2.81604     -2.30555     -5.30883         0.004459      0.006878      0.003688
     -9.07364     -2.30555     -5.30883         0.009997      0.003944      0.004421
     -2.21925     -2.16206    -12.21465        -0.012771     -0.024438      0.002415
     -8.47685     -2.16206    -12.21465        -0.012681     -0.025469     -0.000183
     -6.57036      2.30555    -12.64274        -0.005211     -0.004431      0.000667
     -6.57036     -5.24600    -12.64274        -0.012449     -0.005500      0.005648
     -7.16716      2.16206     -4.88073         0.016172      0.021325      0.001730
     -7.16716     -5.38949     -4.88073         0.011918      0.027111     -0.000250
     -6.46773      4.66259     -4.66524        -0.004838     -0.003966      0.002077
     -6.46773     -2.88896     -4.66524        -0.006438     -0.016117     -0.009097
     -6.50859      0.85736    -10.51463         0.004059      0.003856     -0.002380
     -6.50859     -6.69419    -10.51463         0.004025      0.003570     -0.003193
     -9.17628      2.88896    -11.99915         0.002835      0.005616     -0.005511
     -2.91868      2.88896    -11.99915         0.004716      0.003547     -0.003349
     -2.87781     -0.85736     -3.18072         0.008717     -0.009710      0.004783
     -9.13541     -0.85736     -3.18072        -0.011007     -0.000268      0.003467
     -9.63740      2.91842     -4.15320        -0.001483      0.003215      0.017400
     -3.37979      2.91842     -4.15320         0.004508     -0.003286      0.001566
     -3.33893     -0.88682    -10.00259        -0.002563      0.003873     -0.002043
     -9.59653     -0.88682    -10.00259        -0.004225      0.004878     -0.001657
     -6.00661     -2.91842    -11.48711        -0.003496      0.001612     -0.003957
     -6.00661      4.63313    -11.48711        -0.005457      0.004205     -0.003502
     -6.04748     -6.66473     -2.66868         0.006096      0.000822      0.005944
     -6.04748      0.88682     -2.66868        -0.001683      0.015291      0.002774
    -11.34963      1.03094     -6.91305         0.003781     -0.002802      0.000903
     -5.09202      1.03094     -6.91305         0.004935     -0.002327     -0.000741
     -7.42318      4.80672     -0.42086        -0.011933     -0.004209     -0.003065
     -7.42318     -2.74483     -0.42086        -0.015929     -0.012476      0.011383
     -4.29438     -1.03094    -14.24696         0.005690      0.001049      0.012528
    -10.55198     -1.03094    -14.24696        -0.006199      0.005345      0.001488
     -8.22082      2.74483     -7.75478         0.003569      0.003911     -0.002401
     -8.22082     -4.80672     -7.75478         0.004303      0.002567     -0.002595
     -7.32681      0.88668    -13.84461        -0.006962      0.017758      0.002259
     -1.06921      0.88668    -13.84461         0.008219      0.013072      0.002336
     -5.18840     -2.88909     -8.15713         0.001251      0.009468     -0.004911
     -5.18840      4.66245     -8.15713        -0.000280      0.010778     -0.004158
     -2.05960     -0.88668     -6.51070         0.001880     -0.011265      0.000436
     -8.31720     -0.88668     -6.51070        -0.003420     -0.011141     -0.001687
     -4.19801     -4.66245     -0.82322        -0.009148      0.093891     -0.074217
     -4.19801      2.88909     -0.82322        -0.000417     -0.008419      0.001058
 -----------------------------------------------------------------------------------
    total drift:                                0.001782      0.001266      0.000261
```

## Frequencies at the wave vectors that the supercell holds, in THz

(0.500, 0.500, 0.000): 1.67 1.67 1.70 1.70 2.18 2.18 2.41 2.41 2.55 2.55 2.61 2.61 2.93 2.93 2.99 2.99 3.09 3.09 3.23 3.23 3.41 3.41 3.46 3.46 3.65 3.65 3.79 3.79 3.90 3.90 4.13 4.13 4.26 4.26 4.42 4.42 4.50 4.50 4.57 4.57 4.82 4.82 4.83 4.83 5.13 5.13 5.19 5.19 5.37 5.37 5.48 5.48 5.85 5.85 5.90 5.90 6.07 6.07 6.14 6.14 6.33 6.33 6.57 6.57 7.34 7.34 7.45 7.45 7.87 7.87 7.90 7.90 8.00 8.00 8.18 8.18 10.47 10.47 10.52 10.52 11.72 11.72 11.75 11.75 12.04 12.04 12.05 12.05 12.99 12.99 13.08 13.08 13.66 13.66 13.72 13.72 17.52 17.52 17.53 17.53 18.56 18.56 18.57 18.57 19.24 19.24 19.24 19.24 20.61 20.61 20.63 20.63 21.79 21.79 21.82 21.82 22.77 22.77 22.80 22.80 26.49 26.49 26.49 26.49 27.02 27.02 27.02 27.02 32.66 32.66 32.70 32.70 35.91 35.91 35.93 35.93 40.95 40.95 40.95 40.95 43.06 43.06 43.06 43.06
